# Phonons of S399 in DFT: Al3Co2Cu9B2P2Cl36

Calculated with VASP (r²SCAN+rVV10) and phonopy.

## The displacements

| Run | Atom | Displacement (Å) | Energy above the undisplaced cell (meV) | Restoring force over displacement (eV/Å²) | Electronic steps |
| --- | --- | --- | --- | --- | --- |
| 1 | B 1 | 0.0200 −0.0000 −0.0001 | 2.76 | 14.089 | 34 |
| 2 | B 1 | 0.0074 0.0186 −0.0001 | 2.72 | 13.663 | 31 |
| 3 | B 1 | 0.0083 0.0049 0.0175 | 2.76 | 13.979 | 34 |
| 4 | B 2 | 0.0200 −0.0000 −0.0001 | 3.02 | 14.997 | 34 |
| 5 | B 2 | 0.0074 0.0186 −0.0001 | 5.84 | 29.364 | 34 |
| 6 | B 2 | 0.0083 0.0049 0.0175 | 5.06 | 25.287 | 34 |
| 7 | Al 3 | 0.0200 −0.0000 −0.0001 | 3.07 | 15.519 | 31 |
| 8 | Al 3 | 0.0074 0.0186 −0.0001 | 3.12 | 15.531 | 33 |
| 9 | Al 3 | 0.0083 0.0049 0.0175 | 3.26 | 16.160 | 34 |
| 10 | Al 4 | 0.0200 −0.0000 −0.0001 | 3.27 | 15.898 | 34 |
| 11 | Al 4 | 0.0074 0.0186 −0.0001 | 2.95 | 15.045 | 33 |
| 12 | Al 4 | 0.0083 0.0049 0.0175 | 3.13 | 15.534 | 34 |
| 13 | Al 5 | 0.0200 −0.0000 −0.0001 | 3.24 | 16.271 | 34 |
| 14 | Al 5 | 0.0074 0.0186 −0.0001 | 3.17 | 16.010 | 34 |
| 15 | Al 5 | 0.0083 0.0049 0.0175 | 3.24 | 16.390 | 34 |
| 16 | P 6 | 0.0200 −0.0000 −0.0001 | 3.54 | 18.081 | 33 |
| 17 | P 6 | 0.0074 0.0186 −0.0001 | 4.29 | 21.778 | 33 |
| 18 | P 6 | 0.0083 0.0049 0.0175 | 3.59 | 18.126 | 31 |
| 19 | P 7 | 0.0200 −0.0000 −0.0001 | 6.09 | 30.992 | 34 |
| 20 | P 7 | 0.0074 0.0186 −0.0001 | 6.22 | 31.105 | 33 |
| 21 | P 7 | 0.0083 0.0049 0.0175 | 6.24 | 31.403 | 33 |
| 22 | Cl 8 | 0.0200 −0.0000 −0.0001 | 2.26 | 11.284 | 34 |
| 23 | Cl 8 | 0.0074 0.0186 −0.0001 | 1.13 | 5.573 | 34 |
| 24 | Cl 8 | 0.0083 0.0049 0.0175 | 0.90 | 4.451 | 34 |
| 25 | Cl 9 | 0.0200 −0.0000 −0.0001 | 1.82 | 8.728 | 34 |
| 26 | Cl 9 | 0.0074 0.0186 −0.0001 | 1.83 | 8.945 | 31 |
| 27 | Cl 9 | 0.0083 0.0049 0.0175 | 1.78 | 8.254 | 34 |
| 28 | Cl 10 | 0.0200 −0.0000 −0.0001 | 1.25 | 6.324 | 34 |
| 29 | Cl 10 | 0.0074 0.0186 −0.0001 | 0.79 | 4.118 | 34 |
| 30 | Cl 10 | 0.0083 0.0049 0.0175 | 2.33 | 12.169 | 33 |
| 31 | Cl 11 | 0.0200 −0.0000 −0.0001 | 0.63 | 4.627 | 34 |
| 32 | Cl 11 | 0.0074 0.0186 −0.0001 | 1.65 | 9.563 | 34 |
| 33 | Cl 11 | 0.0083 0.0049 0.0175 | 0.85 | 5.147 | 34 |
| 34 | Cl 12 | 0.0200 −0.0000 −0.0001 | 1.82 | 9.156 | 34 |
| 35 | Cl 12 | 0.0074 0.0186 −0.0001 | 0.58 | 2.642 | 34 |
| 36 | Cl 12 | 0.0083 0.0049 0.0175 | 0.97 | 4.824 | 34 |
| 37 | Cl 13 | 0.0200 −0.0000 −0.0001 | 1.62 | 7.906 | 34 |
| 38 | Cl 13 | 0.0074 0.0186 −0.0001 | 2.01 | 9.918 | 34 |
| 39 | Cl 13 | 0.0083 0.0049 0.0175 | 1.72 | 8.187 | 33 |
| 40 | Cl 14 | 0.0200 −0.0000 −0.0001 | 0.67 | 3.382 | 34 |
| 41 | Cl 14 | 0.0074 0.0186 −0.0001 | 0.55 | 3.064 | 33 |
| 42 | Cl 14 | 0.0083 0.0049 0.0175 | 1.69 | 9.174 | 34 |
| 43 | Cl 15 | 0.0200 −0.0000 −0.0001 | 0.90 | 4.605 | 34 |
| 44 | Cl 15 | 0.0074 0.0186 −0.0001 | 1.68 | 8.593 | 34 |
| 45 | Cl 15 | 0.0083 0.0049 0.0175 | 1.11 | 5.342 | 34 |
| 46 | Cl 16 | 0.0200 −0.0000 −0.0001 | 0.29 | 1.517 | 34 |
| 47 | Cl 16 | 0.0074 0.0186 −0.0001 | 0.51 | 2.165 | 34 |
| 48 | Cl 16 | 0.0083 0.0049 0.0175 | 1.57 | 7.377 | 34 |
| 49 | Cl 17 | 0.0200 −0.0000 −0.0001 | 1.57 | 7.375 | 34 |
| 50 | Cl 17 | 0.0074 0.0186 −0.0001 | 4.15 | 19.719 | 34 |
| 51 | Cl 17 | 0.0083 0.0049 0.0175 | 2.59 | 12.259 | 34 |
| 52 | Cl 18 | 0.0200 −0.0000 −0.0001 | 0.49 | 2.540 | 33 |
| 53 | Cl 18 | 0.0074 0.0186 −0.0001 | 0.79 | 4.252 | 34 |
| 54 | Cl 18 | 0.0083 0.0049 0.0175 | 3.62 | 18.842 | 31 |
| 55 | Cl 19 | 0.0200 −0.0000 −0.0001 | 1.45 | 7.796 | 34 |
| 56 | Cl 19 | 0.0074 0.0186 −0.0001 | 2.49 | 13.384 | 34 |
| 57 | Cl 19 | 0.0083 0.0049 0.0175 | 0.88 | 4.089 | 34 |
| 58 | Cl 20 | 0.0200 −0.0000 −0.0001 | 1.41 | 7.331 | 34 |
| 59 | Cl 20 | 0.0074 0.0186 −0.0001 | 1.09 | 4.760 | 34 |
| 60 | Cl 20 | 0.0083 0.0049 0.0175 | 0.61 | 2.869 | 34 |
| 61 | Cl 21 | 0.0200 −0.0000 −0.0001 | 1.79 | 8.445 | 34 |
| 62 | Cl 21 | 0.0074 0.0186 −0.0001 | 1.26 | 5.950 | 34 |
| 63 | Cl 21 | 0.0083 0.0049 0.0175 | 2.44 | 11.403 | 34 |
| 64 | Cl 22 | 0.0200 −0.0000 −0.0001 | 1.01 | 4.661 | 34 |
| 65 | Cl 22 | 0.0074 0.0186 −0.0001 | 0.52 | 2.548 | 34 |
| 66 | Cl 22 | 0.0083 0.0049 0.0175 | 1.48 | 8.003 | 31 |
| 67 | Cl 23 | 0.0200 −0.0000 −0.0001 | 1.38 | 6.743 | 31 |
| 68 | Cl 23 | 0.0074 0.0186 −0.0001 | 0.36 | 1.786 | 33 |
| 69 | Cl 23 | 0.0083 0.0049 0.0175 | 1.23 | 6.087 | 34 |
| 70 | Cl 24 | 0.0200 −0.0000 −0.0001 | 1.09 | 5.255 | 34 |
| 71 | Cl 24 | 0.0074 0.0186 −0.0001 | 0.52 | 2.849 | 34 |
| 72 | Cl 24 | 0.0083 0.0049 0.0175 | 1.34 | 6.996 | 31 |
| 73 | Cl 25 | 0.0200 −0.0000 −0.0001 | 0.99 | 5.834 | 33 |
| 74 | Cl 25 | 0.0074 0.0186 −0.0001 | 1.48 | 6.329 | 33 |
| 75 | Cl 25 | 0.0083 0.0049 0.0175 | 0.78 | 3.356 | 34 |
| 76 | Cl 26 | 0.0200 −0.0000 −0.0001 | 0.82 | 4.039 | 34 |
| 77 | Cl 26 | 0.0074 0.0186 −0.0001 | 0.80 | 3.950 | 34 |
| 78 | Cl 26 | 0.0083 0.0049 0.0175 | 1.18 | 5.736 | 31 |
| 79 | Cl 27 | 0.0200 −0.0000 −0.0001 | 0.24 | 1.352 | 33 |
| 80 | Cl 27 | 0.0074 0.0186 −0.0001 | 1.57 | 8.640 | 34 |
| 81 | Cl 27 | 0.0083 0.0049 0.0175 | 1.40 | 7.459 | 34 |
| 82 | Cl 28 | 0.0200 −0.0000 −0.0001 | 1.64 | 8.912 | 33 |
| 83 | Cl 28 | 0.0074 0.0186 −0.0001 | 0.70 | 2.822 | 31 |
| 84 | Cl 28 | 0.0083 0.0049 0.0175 | 0.57 | 2.631 | 34 |
| 85 | Cl 29 | 0.0200 −0.0000 −0.0001 | 1.69 | 8.038 | 34 |
| 86 | Cl 29 | 0.0074 0.0186 −0.0001 | 1.90 | 9.145 | 34 |
| 87 | Cl 29 | 0.0083 0.0049 0.0175 | 1.74 | 8.079 | 34 |
| 88 | Cl 30 | 0.0200 −0.0000 −0.0001 | 0.76 | 4.160 | 34 |
| 89 | Cl 30 | 0.0074 0.0186 −0.0001 | 0.51 | 2.550 | 31 |
| 90 | Cl 30 | 0.0083 0.0049 0.0175 | 1.69 | 9.032 | 34 |
| 91 | Cl 31 | 0.0200 −0.0000 −0.0001 | 0.62 | 3.337 | 34 |
| 92 | Cl 31 | 0.0074 0.0186 −0.0001 | 1.81 | 9.494 | 31 |
| 93 | Cl 31 | 0.0083 0.0049 0.0175 | 0.91 | 4.750 | 34 |
| 94 | Cl 32 | 0.0200 −0.0000 −0.0001 | 1.73 | 9.028 | 34 |
| 95 | Cl 32 | 0.0074 0.0186 −0.0001 | 0.66 | 3.176 | 34 |
| 96 | Cl 32 | 0.0083 0.0049 0.0175 | 0.80 | 4.332 | 34 |
| 97 | Cl 33 | 0.0200 −0.0000 −0.0001 | 1.68 | 7.904 | 34 |
| 98 | Cl 33 | 0.0074 0.0186 −0.0001 | 1.76 | 8.172 | 33 |
| 99 | Cl 33 | 0.0083 0.0049 0.0175 | 2.00 | 9.457 | 34 |
| 100 | Cl 34 | 0.0200 −0.0000 −0.0001 | 1.02 | 4.971 | 34 |
| 101 | Cl 34 | 0.0074 0.0186 −0.0001 | 0.54 | 2.804 | 34 |
| 102 | Cl 34 | 0.0083 0.0049 0.0175 | 1.88 | 9.668 | 34 |
| 103 | Cl 35 | 0.0200 −0.0000 −0.0001 | 0.75 | 3.659 | 34 |
| 104 | Cl 35 | 0.0074 0.0186 −0.0001 | 2.11 | 10.819 | 34 |
| 105 | Cl 35 | 0.0083 0.0049 0.0175 | 0.71 | 3.350 | 34 |
| 106 | Cl 36 | 0.0200 −0.0000 −0.0001 | 3.05 | 15.631 | 34 |
| 107 | Cl 36 | 0.0074 0.0186 −0.0001 | 0.80 | 4.267 | 34 |
| 108 | Cl 36 | 0.0083 0.0049 0.0175 | 0.81 | 4.418 | 34 |
| 109 | Cl 37 | 0.0200 −0.0000 −0.0001 | 2.79 | 13.625 | 34 |
| 110 | Cl 37 | 0.0074 0.0186 −0.0001 | 2.83 | 13.216 | 34 |
| 111 | Cl 37 | 0.0083 0.0049 0.0175 | 3.10 | 14.727 | 33 |
| 112 | Cl 38 | 0.0200 −0.0000 −0.0001 | 0.97 | 4.449 | 34 |
| 113 | Cl 38 | 0.0074 0.0186 −0.0001 | 0.70 | 3.723 | 34 |
| 114 | Cl 38 | 0.0083 0.0049 0.0175 | 2.69 | 14.100 | 34 |
| 115 | Cl 39 | 0.0200 −0.0000 −0.0001 | 0.83 | 4.087 | 31 |
| 116 | Cl 39 | 0.0074 0.0186 −0.0001 | 2.92 | 15.266 | 34 |
| 117 | Cl 39 | 0.0083 0.0049 0.0175 | 0.80 | 3.750 | 33 |
| 118 | Cl 40 | 0.0200 −0.0000 −0.0001 | 1.08 | 5.476 | 31 |
| 119 | Cl 40 | 0.0074 0.0186 −0.0001 | 1.02 | 5.057 | 33 |
| 120 | Cl 40 | 0.0083 0.0049 0.0175 | 1.49 | 7.630 | 34 |
| 121 | Cl 41 | 0.0200 −0.0000 −0.0001 | 1.28 | 6.871 | 31 |
| 122 | Cl 41 | 0.0074 0.0186 −0.0001 | 1.12 | 5.210 | 34 |
| 123 | Cl 41 | 0.0083 0.0049 0.0175 | 0.62 | 2.504 | 34 |
| 124 | Cl 42 | 0.0200 −0.0000 −0.0001 | 1.27 | 4.989 | 33 |
| 125 | Cl 42 | 0.0074 0.0186 −0.0001 | 0.53 | 2.857 | 34 |
| 126 | Cl 42 | 0.0083 0.0049 0.0175 | 1.62 | 7.377 | 34 |
| 127 | Cl 43 | 0.0200 −0.0000 −0.0001 | 1.54 | 7.126 | 31 |
| 128 | Cl 43 | 0.0074 0.0186 −0.0001 | 1.06 | 4.817 | 34 |
| 129 | Cl 43 | 0.0083 0.0049 0.0175 | 1.64 | 7.661 | 34 |
| 130 | Co 44 | 0.0200 −0.0000 −0.0001 | 1.29 | 6.213 | 34 |
| 131 | Co 44 | 0.0074 0.0186 −0.0001 | 2.25 | 9.936 | 34 |
| 132 | Co 44 | 0.0083 0.0049 0.0175 | 1.60 | 8.390 | 31 |
| 133 | Co 45 | 0.0200 −0.0000 −0.0001 | 1.65 | 7.758 | 33 |
| 134 | Co 45 | 0.0074 0.0186 −0.0001 | 1.43 | 6.834 | 34 |
| 135 | Co 45 | 0.0083 0.0049 0.0175 | 1.86 | 8.586 | 34 |
| 136 | Cu 46 | 0.0200 −0.0000 −0.0001 | 0.51 | 2.267 | 33 |
| 137 | Cu 46 | 0.0074 0.0186 −0.0001 | 0.35 | 1.895 | 34 |
| 138 | Cu 46 | 0.0083 0.0049 0.0175 | 0.43 | 2.782 | 33 |
| 139 | Cu 47 | 0.0200 −0.0000 −0.0001 | 0.62 | 2.754 | 34 |
| 140 | Cu 47 | 0.0074 0.0186 −0.0001 | 0.78 | 3.601 | 31 |
| 141 | Cu 47 | 0.0083 0.0049 0.0175 | 0.54 | 2.712 | 34 |
| 142 | Cu 48 | 0.0200 −0.0000 −0.0001 | 1.41 | 6.812 | 34 |
| 143 | Cu 48 | 0.0074 0.0186 −0.0001 | 0.14 | 0.858 | 33 |
| 144 | Cu 48 | 0.0083 0.0049 0.0175 | 0.73 | 3.317 | 34 |
| 145 | Cu 49 | 0.0200 −0.0000 −0.0001 | 1.51 | 6.247 | 34 |
| 146 | Cu 49 | 0.0074 0.0186 −0.0001 | 0.26 | 2.724 | 34 |
| 147 | Cu 49 | 0.0083 0.0049 0.0175 | 0.39 | 2.760 | 34 |
| 148 | Cu 50 | 0.0200 −0.0000 −0.0001 | 0.57 | 3.120 | 33 |
| 149 | Cu 50 | 0.0074 0.0186 −0.0001 | 0.72 | 3.469 | 31 |
| 150 | Cu 50 | 0.0083 0.0049 0.0175 | 1.00 | 4.991 | 33 |
| 151 | Cu 51 | 0.0200 −0.0000 −0.0001 | 0.62 | 3.053 | 29 |
| 152 | Cu 51 | 0.0074 0.0186 −0.0001 | 0.83 | 3.635 | 34 |
| 153 | Cu 51 | 0.0083 0.0049 0.0175 | 0.43 | 2.559 | 34 |
| 154 | Cu 52 | 0.0200 −0.0000 −0.0001 | 0.80 | 3.923 | 34 |
| 155 | Cu 52 | 0.0074 0.0186 −0.0001 | 0.73 | 3.440 | 34 |
| 156 | Cu 52 | 0.0083 0.0049 0.0175 | 0.42 | 2.113 | 34 |
| 157 | Cu 53 | 0.0200 −0.0000 −0.0001 | 0.43 | 2.077 | 31 |
| 158 | Cu 53 | 0.0074 0.0186 −0.0001 | 0.65 | 2.868 | 33 |
| 159 | Cu 53 | 0.0083 0.0049 0.0175 | 1.74 | 7.944 | 34 |
| 160 | Cu 54 | 0.0200 −0.0000 −0.0001 | 0.66 | 3.589 | 34 |
| 161 | Cu 54 | 0.0074 0.0186 −0.0001 | 1.88 | 9.917 | 33 |
| 162 | Cu 54 | 0.0083 0.0049 0.0175 | 1.68 | 8.802 | 34 |
| 163 | B 1 | −0.0200 0.0000 0.0001 | 2.86 | 14.007 | 34 |
| 164 | B 1 | −0.0074 −0.0186 0.0001 | 2.78 | 13.776 | 34 |
| 165 | B 1 | −0.0083 −0.0049 −0.0175 | 2.88 | 14.178 | 31 |
| 166 | B 2 | −0.0200 0.0000 0.0001 | 2.99 | 15.022 | 33 |
| 167 | B 2 | −0.0074 −0.0186 0.0001 | 5.66 | 28.155 | 34 |
| 168 | B 2 | −0.0083 −0.0049 −0.0175 | 5.27 | 26.270 | 29 |
| 169 | Al 3 | −0.0200 0.0000 0.0001 | 3.15 | 15.619 | 34 |
| 170 | Al 3 | −0.0074 −0.0186 0.0001 | 3.05 | 15.384 | 34 |
| 171 | Al 3 | −0.0083 −0.0049 −0.0175 | 3.21 | 16.268 | 34 |
| 172 | Al 4 | −0.0200 0.0000 0.0001 | 3.10 | 15.933 | 34 |
| 173 | Al 4 | −0.0074 −0.0186 0.0001 | 3.09 | 15.172 | 34 |
| 174 | Al 4 | −0.0083 −0.0049 −0.0175 | 3.11 | 15.690 | 34 |
| 175 | Al 5 | −0.0200 0.0000 0.0001 | 3.27 | 16.307 | 34 |
| 176 | Al 5 | −0.0074 −0.0186 0.0001 | 3.30 | 16.329 | 31 |
| 177 | Al 5 | −0.0083 −0.0049 −0.0175 | 3.27 | 16.177 | 34 |
| 178 | P 6 | −0.0200 0.0000 0.0001 | 3.64 | 17.809 | 34 |
| 179 | P 6 | −0.0074 −0.0186 0.0001 | 4.49 | 22.187 | 34 |
| 180 | P 6 | −0.0083 −0.0049 −0.0175 | 3.52 | 17.456 | 34 |
| 181 | P 7 | −0.0200 0.0000 0.0001 | 6.33 | 31.141 | 33 |
| 182 | P 7 | −0.0074 −0.0186 0.0001 | 6.25 | 31.242 | 33 |
| 183 | P 7 | −0.0083 −0.0049 −0.0175 | 6.28 | 31.197 | 34 |
| 184 | Cl 8 | −0.0200 0.0000 0.0001 | 2.14 | 10.726 | 34 |
| 185 | Cl 8 | −0.0074 −0.0186 0.0001 | 1.08 | 5.472 | 34 |
| 186 | Cl 8 | −0.0083 −0.0049 −0.0175 | 0.88 | 4.453 | 34 |
| 187 | Cl 9 | −0.0200 0.0000 0.0001 | 1.79 | 9.326 | 34 |
| 188 | Cl 9 | −0.0074 −0.0186 0.0001 | 1.79 | 9.170 | 34 |
| 189 | Cl 9 | −0.0083 −0.0049 −0.0175 | 1.61 | 8.712 | 34 |
| 190 | Cl 10 | −0.0200 0.0000 0.0001 | 1.24 | 6.086 | 33 |
| 191 | Cl 10 | −0.0074 −0.0186 0.0001 | 0.86 | 4.114 | 34 |
| 192 | Cl 10 | −0.0083 −0.0049 −0.0175 | 2.40 | 11.500 | 31 |
| 193 | Cl 11 | −0.0200 0.0000 0.0001 | 1.25 | 4.765 | 31 |
| 194 | Cl 11 | −0.0074 −0.0186 0.0001 | 2.08 | 9.060 | 34 |
| 195 | Cl 11 | −0.0083 −0.0049 −0.0175 | 1.22 | 5.155 | 34 |
| 196 | Cl 12 | −0.0200 0.0000 0.0001 | 1.75 | 8.668 | 33 |
| 197 | Cl 12 | −0.0074 −0.0186 0.0001 | 0.48 | 2.593 | 31 |
| 198 | Cl 12 | −0.0083 −0.0049 −0.0175 | 0.95 | 4.762 | 34 |
| 199 | Cl 13 | −0.0200 0.0000 0.0001 | 1.62 | 8.325 | 34 |
| 200 | Cl 13 | −0.0074 −0.0186 0.0001 | 2.02 | 10.251 | 34 |
| 201 | Cl 13 | −0.0083 −0.0049 −0.0175 | 1.62 | 8.527 | 34 |
| 202 | Cl 14 | −0.0200 0.0000 0.0001 | 0.68 | 3.397 | 33 |
| 203 | Cl 14 | −0.0074 −0.0186 0.0001 | 0.69 | 3.144 | 33 |
| 204 | Cl 14 | −0.0083 −0.0049 −0.0175 | 1.91 | 8.835 | 34 |
| 205 | Cl 15 | −0.0200 0.0000 0.0001 | 0.99 | 4.863 | 34 |
| 206 | Cl 15 | −0.0074 −0.0186 0.0001 | 1.72 | 8.448 | 34 |
| 207 | Cl 15 | −0.0083 −0.0049 −0.0175 | 1.04 | 5.433 | 34 |
| 208 | Cl 16 | −0.0200 0.0000 0.0001 | 0.31 | 1.464 | 34 |
| 209 | Cl 16 | −0.0074 −0.0186 0.0001 | 0.34 | 2.061 | 34 |
| 210 | Cl 16 | −0.0083 −0.0049 −0.0175 | 1.41 | 7.441 | 31 |
| 211 | Cl 17 | −0.0200 0.0000 0.0001 | 1.40 | 7.471 | 34 |
| 212 | Cl 17 | −0.0074 −0.0186 0.0001 | 4.09 | 21.529 | 34 |
| 213 | Cl 17 | −0.0083 −0.0049 −0.0175 | 2.43 | 12.882 | 34 |
| 214 | Cl 18 | −0.0200 0.0000 0.0001 | 0.53 | 2.529 | 34 |
| 215 | Cl 18 | −0.0074 −0.0186 0.0001 | 0.92 | 4.298 | 34 |
| 216 | Cl 18 | −0.0083 −0.0049 −0.0175 | 3.63 | 17.379 | 34 |
| 217 | Cl 19 | −0.0200 0.0000 0.0001 | 1.66 | 7.747 | 31 |
| 218 | Cl 19 | −0.0074 −0.0186 0.0001 | 2.72 | 12.706 | 34 |
| 219 | Cl 19 | −0.0083 −0.0049 −0.0175 | 0.74 | 4.023 | 33 |
| 220 | Cl 20 | −0.0200 0.0000 0.0001 | 1.46 | 7.028 | 33 |
| 221 | Cl 20 | −0.0074 −0.0186 0.0001 | 0.83 | 4.831 | 34 |
| 222 | Cl 20 | −0.0083 −0.0049 −0.0175 | 0.55 | 2.902 | 34 |
| 223 | Cl 21 | −0.0200 0.0000 0.0001 | 1.69 | 8.979 | 34 |
| 224 | Cl 21 | −0.0074 −0.0186 0.0001 | 1.17 | 6.222 | 34 |
| 225 | Cl 21 | −0.0083 −0.0049 −0.0175 | 2.32 | 12.437 | 34 |
| 226 | Cl 22 | −0.0200 0.0000 0.0001 | 0.86 | 4.683 | 34 |
| 227 | Cl 22 | −0.0074 −0.0186 0.0001 | 0.49 | 2.502 | 34 |
| 228 | Cl 22 | −0.0083 −0.0049 −0.0175 | 1.65 | 7.642 | 34 |
| 229 | Cl 23 | −0.0200 0.0000 0.0001 | 1.24 | 6.334 | 34 |
| 230 | Cl 23 | −0.0074 −0.0186 0.0001 | 0.36 | 1.861 | 34 |
| 231 | Cl 23 | −0.0083 −0.0049 −0.0175 | 1.27 | 6.413 | 34 |
| 232 | Cl 24 | −0.0200 0.0000 0.0001 | 0.99 | 5.163 | 34 |
| 233 | Cl 24 | −0.0074 −0.0186 0.0001 | 0.60 | 2.768 | 34 |
| 234 | Cl 24 | −0.0083 −0.0049 −0.0175 | 1.47 | 7.017 | 34 |
| 235 | Cl 25 | −0.0200 0.0000 0.0001 | 1.39 | 6.098 | 34 |
| 236 | Cl 25 | −0.0074 −0.0186 0.0001 | 1.03 | 6.221 | 34 |
| 237 | Cl 25 | −0.0083 −0.0049 −0.0175 | 0.54 | 3.268 | 34 |
| 238 | Cl 26 | −0.0200 0.0000 0.0001 | 0.77 | 3.932 | 33 |
| 239 | Cl 26 | −0.0074 −0.0186 0.0001 | 0.77 | 3.885 | 34 |
| 240 | Cl 26 | −0.0083 −0.0049 −0.0175 | 1.10 | 5.650 | 34 |
| 241 | Cl 27 | −0.0200 0.0000 0.0001 | 0.31 | 1.401 | 34 |
| 242 | Cl 27 | −0.0074 −0.0186 0.0001 | 1.77 | 8.179 | 31 |
| 243 | Cl 27 | −0.0083 −0.0049 −0.0175 | 1.67 | 7.929 | 31 |
| 244 | Cl 28 | −0.0200 0.0000 0.0001 | 1.83 | 8.460 | 34 |
| 245 | Cl 28 | −0.0074 −0.0186 0.0001 | 0.42 | 2.748 | 34 |
| 246 | Cl 28 | −0.0083 −0.0049 −0.0175 | 0.49 | 2.654 | 34 |
| 247 | Cl 29 | −0.0200 0.0000 0.0001 | 1.62 | 8.536 | 34 |
| 248 | Cl 29 | −0.0074 −0.0186 0.0001 | 1.78 | 9.303 | 34 |
| 249 | Cl 29 | −0.0083 −0.0049 −0.0175 | 1.56 | 8.462 | 34 |
| 250 | Cl 30 | −0.0200 0.0000 0.0001 | 0.87 | 3.981 | 34 |
| 251 | Cl 30 | −0.0074 −0.0186 0.0001 | 0.53 | 2.593 | 34 |
| 252 | Cl 30 | −0.0083 −0.0049 −0.0175 | 1.82 | 8.564 | 34 |
| 253 | Cl 31 | −0.0200 0.0000 0.0001 | 0.75 | 3.463 | 31 |
| 254 | Cl 31 | −0.0074 −0.0186 0.0001 | 1.95 | 9.277 | 34 |
| 255 | Cl 31 | −0.0083 −0.0049 −0.0175 | 1.01 | 4.838 | 34 |
| 256 | Cl 32 | −0.0200 0.0000 0.0001 | 1.79 | 8.582 | 34 |
| 257 | Cl 32 | −0.0074 −0.0186 0.0001 | 0.60 | 3.109 | 34 |
| 258 | Cl 32 | −0.0083 −0.0049 −0.0175 | 0.93 | 4.307 | 34 |
| 259 | Cl 33 | −0.0200 0.0000 0.0001 | 1.56 | 8.308 | 33 |
| 260 | Cl 33 | −0.0074 −0.0186 0.0001 | 1.58 | 8.509 | 34 |
| 261 | Cl 33 | −0.0083 −0.0049 −0.0175 | 1.89 | 9.995 | 34 |
| 262 | Cl 34 | −0.0200 0.0000 0.0001 | 0.99 | 5.056 | 31 |
| 263 | Cl 34 | −0.0074 −0.0186 0.0001 | 0.59 | 2.863 | 34 |
| 264 | Cl 34 | −0.0083 −0.0049 −0.0175 | 1.95 | 9.523 | 33 |
| 265 | Cl 35 | −0.0200 0.0000 0.0001 | 0.74 | 3.824 | 34 |
| 266 | Cl 35 | −0.0074 −0.0186 0.0001 | 2.09 | 10.254 | 33 |
| 267 | Cl 35 | −0.0083 −0.0049 −0.0175 | 0.64 | 3.420 | 34 |
| 268 | Cl 36 | −0.0200 0.0000 0.0001 | 3.00 | 14.603 | 34 |
| 269 | Cl 36 | −0.0074 −0.0186 0.0001 | 0.89 | 4.211 | 34 |
| 270 | Cl 36 | −0.0083 −0.0049 −0.0175 | 0.97 | 4.498 | 34 |
| 271 | Cl 37 | −0.0200 0.0000 0.0001 | 2.83 | 14.491 | 34 |
| 272 | Cl 37 | −0.0074 −0.0186 0.0001 | 2.66 | 14.174 | 31 |
| 273 | Cl 37 | −0.0083 −0.0049 −0.0175 | 3.01 | 15.782 | 31 |
| 274 | Cl 38 | −0.0200 0.0000 0.0001 | 0.80 | 4.332 | 31 |
| 275 | Cl 38 | −0.0074 −0.0186 0.0001 | 0.80 | 3.803 | 34 |
| 276 | Cl 38 | −0.0083 −0.0049 −0.0175 | 2.77 | 13.234 | 34 |
| 277 | Cl 39 | −0.0200 0.0000 0.0001 | 0.83 | 4.174 | 34 |
| 278 | Cl 39 | −0.0074 −0.0186 0.0001 | 2.97 | 14.201 | 34 |
| 279 | Cl 39 | −0.0083 −0.0049 −0.0175 | 0.69 | 3.703 | 29 |
| 280 | Cl 40 | −0.0200 0.0000 0.0001 | 1.06 | 5.236 | 34 |
| 281 | Cl 40 | −0.0074 −0.0186 0.0001 | 0.96 | 4.847 | 34 |
| 282 | Cl 40 | −0.0083 −0.0049 −0.0175 | 1.47 | 7.156 | 34 |
| 283 | Cl 41 | −0.0200 0.0000 0.0001 | 1.42 | 6.565 | 34 |
| 284 | Cl 41 | −0.0074 −0.0186 0.0001 | 0.92 | 4.992 | 34 |
| 285 | Cl 41 | −0.0083 −0.0049 −0.0175 | 0.38 | 2.509 | 33 |
| 286 | Cl 42 | −0.0200 0.0000 0.0001 | 0.70 | 4.846 | 31 |
| 287 | Cl 42 | −0.0074 −0.0186 0.0001 | 0.61 | 2.846 | 34 |
| 288 | Cl 42 | −0.0083 −0.0049 −0.0175 | 1.26 | 7.061 | 34 |
| 289 | Cl 43 | −0.0200 0.0000 0.0001 | 1.37 | 7.406 | 33 |
| 290 | Cl 43 | −0.0074 −0.0186 0.0001 | 0.92 | 5.075 | 31 |
| 291 | Cl 43 | −0.0083 −0.0049 −0.0175 | 1.44 | 7.784 | 33 |
| 292 | Co 44 | −0.0200 0.0000 0.0001 | 1.04 | 5.630 | 34 |
| 293 | Co 44 | −0.0074 −0.0186 0.0001 | 1.87 | 10.512 | 34 |
| 294 | Co 44 | −0.0083 −0.0049 −0.0175 | 1.57 | 7.737 | 34 |
| 295 | Co 45 | −0.0200 0.0000 0.0001 | 1.95 | 9.948 | 34 |
| 296 | Co 45 | −0.0074 −0.0186 0.0001 | 1.78 | 8.958 | 31 |
| 297 | Co 45 | −0.0083 −0.0049 −0.0175 | 2.02 | 10.446 | 33 |
| 298 | Cu 46 | −0.0200 0.0000 0.0001 | 0.41 | 2.292 | 31 |
| 299 | Cu 46 | −0.0074 −0.0186 0.0001 | 0.42 | 1.957 | 34 |
| 300 | Cu 46 | −0.0083 −0.0049 −0.0175 | 0.70 | 2.881 | 33 |
| 301 | Cu 47 | −0.0200 0.0000 0.0001 | 0.49 | 2.828 | 34 |
| 302 | Cu 47 | −0.0074 −0.0186 0.0001 | 0.68 | 3.687 | 34 |
| 303 | Cu 47 | −0.0083 −0.0049 −0.0175 | 0.55 | 2.751 | 33 |
| 304 | Cu 48 | −0.0200 0.0000 0.0001 | 1.42 | 7.336 | 34 |
| 305 | Cu 48 | −0.0074 −0.0186 0.0001 | 0.18 | 0.786 | 34 |
| 306 | Cu 48 | −0.0083 −0.0049 −0.0175 | 0.63 | 3.526 | 34 |
| 307 | Cu 49 | −0.0200 0.0000 0.0001 | 1.04 | 6.505 | 34 |
| 308 | Cu 49 | −0.0074 −0.0186 0.0001 | 0.85 | 2.846 | 33 |
| 309 | Cu 49 | −0.0083 −0.0049 −0.0175 | 0.69 | 2.656 | 34 |
| 310 | Cu 50 | −0.0200 0.0000 0.0001 | 0.68 | 3.147 | 34 |
| 311 | Cu 50 | −0.0074 −0.0186 0.0001 | 0.72 | 3.728 | 34 |
| 312 | Cu 50 | −0.0083 −0.0049 −0.0175 | 0.97 | 4.892 | 31 |
| 313 | Cu 51 | −0.0200 0.0000 0.0001 | 0.65 | 3.226 | 34 |
| 314 | Cu 51 | −0.0074 −0.0186 0.0001 | 0.68 | 3.882 | 34 |
| 315 | Cu 51 | −0.0083 −0.0049 −0.0175 | 0.60 | 2.571 | 34 |
| 316 | Cu 52 | −0.0200 0.0000 0.0001 | 0.77 | 3.886 | 31 |
| 317 | Cu 52 | −0.0074 −0.0186 0.0001 | 0.67 | 3.537 | 34 |
| 318 | Cu 52 | −0.0083 −0.0049 −0.0175 | 0.42 | 2.116 | 34 |
| 319 | Cu 53 | −0.0200 0.0000 0.0001 | 0.38 | 1.958 | 34 |
| 320 | Cu 53 | −0.0074 −0.0186 0.0001 | 0.49 | 2.842 | 33 |
| 321 | Cu 53 | −0.0083 −0.0049 −0.0175 | 1.36 | 7.581 | 34 |
| 322 | Cu 54 | −0.0200 0.0000 0.0001 | 0.75 | 3.467 | 34 |
| 323 | Cu 54 | −0.0074 −0.0186 0.0001 | 1.91 | 9.079 | 34 |
| 324 | Cu 54 | −0.0083 −0.0049 −0.0175 | 1.87 | 8.958 | 34 |

## The run that the report quotes

```
DAV:  27    -0.437593858070E+03    0.32437E-04   -0.85035E-05 14984   0.233E-01    0.359E-02
DAV:  28    -0.437593859437E+03   -0.13673E-05   -0.60022E-05 13960   0.783E-02    0.255E-02
DAV:  29    -0.437593862725E+03   -0.32876E-05   -0.18381E-05 10256   0.287E-02    0.225E-02
DAV:  30    -0.437593865674E+03   -0.29495E-05   -0.32748E-06  7400   0.401E-02    0.168E-02
DAV:  31    -0.437593867586E+03   -0.19120E-05   -0.64404E-06  7680   0.658E-02    0.106E-02
DAV:  32    -0.437593872054E+03   -0.44680E-05   -0.22801E-05 11280   0.550E-02    0.854E-03
DAV:  33    -0.437593873604E+03   -0.15497E-05   -0.89876E-06  8192   0.237E-02
   1 F= -.43759387E+03 E0= -.43759387E+03  d E =-.149116E-48  mag=     5.9999
```

```
  FREE ENERGIE OF THE ION-ELECTRON SYSTEM (eV)
  ---------------------------------------------------
  free  energy   TOTEN  =      -437.59387360 eV

  energy  without entropy=     -437.59387360  energy(sigma->0) =     -437.59387360
 POSITION                                       TOTAL-FORCE (eV/Angst)
 -----------------------------------------------------------------------------------
      7.62238      7.90343      0.55900         0.003956      0.001364     -0.004761
     10.60805     11.64268      6.04726        -0.000704     -0.003151      0.001516
     16.96143     11.25205      8.35817         0.002109     -0.001702      0.002219
     12.34073      5.71879      9.63406        -0.003589      0.006476     -0.003173
      5.55059      6.18141      7.51011        -0.007198      0.002797      0.006650
     10.09443      1.45814      3.42625         0.001710     -0.000303     -0.000879
     10.02326      6.87460      4.99616         0.628083     -0.018013     -0.001177
      6.27608      9.12940      0.36345        -0.001538     -0.000374      0.000179
      9.20807      8.75944      1.19559        -0.002120     -0.000000     -0.003012
     12.82232     10.05258      9.18640        -0.000737      0.002672      0.005942
      7.23357      6.56564      1.79081         0.015817      0.006860      0.004817
     15.25742     12.53194      8.06408        -0.002468     -0.001116     -0.000949
     18.61011     12.45574      9.05036         0.000590      0.000561     -0.002903
     17.45741     10.33005      6.48579         0.003474      0.002152      0.002756
     16.54422      9.74936      9.85861         0.001322      0.000453     -0.002410
      3.56335      2.91362      5.54430         0.001911     -0.005224     -0.004908
      7.22389      2.25491      6.66467        -0.003527     -0.004841     -0.002376
     10.63251     11.19720      4.35045         0.000126      0.003560      0.004702
      9.69349     10.69040      7.17605         0.004047      0.007225     -0.008319
      8.83770      3.06807      3.31916         0.001199     -0.007042      0.000160
     11.59982      2.25628      4.56193        -0.002729     -0.000079     -0.003817
     10.94797      1.34656      1.59161        -0.002635      0.001952      0.006883
     13.58145     10.06126      6.16687         0.001273     -0.000595     -0.000124
     13.36369      3.81092      1.77076        -0.002398      0.003208      0.003137
      5.41437      3.52833      2.71458         0.010018     -0.015109     -0.006501
      8.65208      4.10640      9.30669        -0.001399      0.000364     -0.001695
      7.28433     11.21293      3.08531         0.001363      0.002630      0.004510
     10.69535      7.06566      9.46183         0.003379     -0.008731     -0.001085
      9.20185      3.87774      0.08786        -0.001799     -0.001561     -0.002626
     12.75239      4.94665      7.65222         0.002946     -0.002143      0.002303
      7.12226      1.16341      0.67042         0.001957      0.001754      0.002953
     15.31953      7.48208      7.21613         0.003982     -0.003344      0.001734
      7.17497      7.19139      8.47403         0.000088     -0.001294     -0.004029
      6.17208      5.62641      5.52200         0.005345      0.001909     -0.001626
      4.99491      4.44131      8.63947         0.000916      0.001098     -0.002107
      8.51533      8.05844      4.75438        -0.259073      0.170952     -0.032478
     11.49924      7.89420      5.78305        -0.228300     -0.128286     -0.098662
     10.59623      6.15555      3.27186        -0.075268      0.037876      0.089932
      9.56319      5.38945      6.17157        -0.063417     -0.057033      0.044543
     12.79481      8.95481      2.40827         0.002171      0.000840     -0.000557
     13.99688      6.12465      4.27479         0.010276     -0.008547     -0.008276
      3.63971      6.77429      0.69832        -0.012104      0.005786     -0.007903
      4.98522      8.66873      3.58326         0.000580     -0.000853     -0.001683
      3.28290      2.67852      3.24156        -0.003033     -0.005495      0.008225
     14.62547      7.59644      2.67280        -0.006966     -0.001200      0.000548
     14.50123      3.43833      7.61444        -0.004400      0.003157      0.007991
     14.57244     13.41382     10.14787        -0.002131     -0.001179      0.002442
     15.47935      9.39828      5.29610        -0.005133      0.002015     -0.003440
      4.34761      4.90530      4.19354        -0.017782      0.021932      0.005766
      2.80792      2.85983      0.14029         0.003499     -0.002162      0.001127
      5.04204      5.36955      1.56587        -0.001351     -0.005795      0.004937
     14.63222      8.67211      9.17779        -0.001037     -0.001469      0.001056
      3.20226      0.54124      1.00940        -0.000396     -0.004373     -0.008508
     13.51364     10.36668      3.95555         0.001091      0.001421      0.002956
 -----------------------------------------------------------------------------------
    total drift:                               -0.010054     -0.008190     -0.004017
```
